# A comparison of methods: Mn3Sn2SO9

The nominal charges in Mn3Sn2SO9 are Mn +4, Sn +4, S -2 and O -2.

VASP's OUTCAR for polymorph S1, relaxed in r2SCAN+D3(BJ)
  FREE ENERGIE OF THE ION-ELECTRON SYSTEM (eV)
  ---------------------------------------------------
  free  energy   TOTEN  =      -376.76072415 eV
  energy  without entropy=     -376.76072415  energy(sigma->0) =     -376.76072415
 Edisp (eV)   -3.14520
  in kB      -8.26872    -8.16127    -7.95248    -0.00000     0.00000     0.02630
  external pressure =       -8.13 kB  Pullay stress =        0.00 kB
 VOLUME and BASIS-vectors are now :
 -----------------------------------------------------------------------------
  energy-cutoff  :      600.00
  volume of cell :      370.96
      direct lattice vectors                 reciprocal lattice vectors
    -0.000000000 -5.344318630  0.000000000    -0.062157208 -0.187114592 -0.008163003
    -8.043679845  2.672159315 -0.003346482    -0.124314416 -0.000000000 -0.016326006
     1.133220076  0.000000000 -8.628907396     0.000048212 -0.000000000 -0.115883196
  length of vectors
     5.344318630  8.475920720  8.703001240     0.197337335  0.125381867  0.115883206

VASP's OUTCAR for polymorph S1, relaxed in r2SCAN+D4
  FREE ENERGIE OF THE ION-ELECTRON SYSTEM (eV)
  ---------------------------------------------------
  free  energy   TOTEN  =      -376.51463544 eV
  energy  without entropy=     -376.51463544  energy(sigma->0) =     -376.51463544
  Edisp (eV):   -2.89183
  in kB      -8.15176    -8.08009    -7.85677    -0.00000     0.00000     0.06054
  external pressure =       -8.03 kB  Pullay stress =        0.00 kB
 VOLUME and BASIS-vectors are now :
 -----------------------------------------------------------------------------
  energy-cutoff  :      600.00
  volume of cell :      371.93
      direct lattice vectors                 reciprocal lattice vectors
    -0.000000000 -5.347090160  0.000000000    -0.062075386 -0.187017606 -0.008133008
    -8.053887841  2.673545080 -0.006369896    -0.124150771 -0.000000000 -0.016266016
     1.131423829  0.000000000 -8.635620387     0.000091577 -0.000000000 -0.115787441
  length of vectors
     5.347090160  8.486046973  8.709423594     0.197218367  0.125211810  0.115787477

VASP's OUTCAR for polymorph S1, relaxed in r2SCAN+rVV10
  FREE ENERGIE OF THE ION-ELECTRON SYSTEM (eV)
  ---------------------------------------------------
  free  energy   TOTEN  =      -366.00345198 eV
  energy  without entropy=     -366.00345198  energy(sigma->0) =     -366.00345198
  in kB      -7.77243    -7.78895    -7.66848     0.00000     0.00000    -0.37823
  external pressure =       -7.74 kB  Pullay stress =        0.00 kB
 VOLUME and BASIS-vectors are now :
 -----------------------------------------------------------------------------
  energy-cutoff  :      600.00
  volume of cell :      370.97
      direct lattice vectors                 reciprocal lattice vectors
    -0.000000000 -5.346420813  0.000000000    -0.062151788 -0.187041020 -0.008010469
    -8.047920814  2.673210406  0.024051699    -0.124303575  0.000000000 -0.016020937
     1.111638304  0.000000000 -8.625001877    -0.000346633  0.000000000 -0.115986680
  length of vectors
     5.346420813  8.480310241  8.696343893     0.197259614  0.125331757  0.115987198

VASP's OUTCAR for polymorph S3, relaxed in r2SCAN+D3(BJ)
  FREE ENERGIE OF THE ION-ELECTRON SYSTEM (eV)
  ---------------------------------------------------
  free  energy   TOTEN  =      -188.22404166 eV
  energy  without entropy=     -188.22404166  energy(sigma->0) =     -188.22404166
 Edisp (eV)   -1.42724
  in kB      -7.18233    -7.14160    -7.04395     0.01652     0.01934    -0.01286
  external pressure =       -7.12 kB  Pullay stress =        0.00 kB
 VOLUME and BASIS-vectors are now :
 -----------------------------------------------------------------------------
  energy-cutoff  :      600.00
  volume of cell :      203.33
      direct lattice vectors                 reciprocal lattice vectors
     5.300522418  0.000269358  0.001110681     0.188682200 -0.106046647 -0.077128926
     2.632089506  4.682320758  0.001089366    -0.000018055  0.213571460  0.034367701
     2.608372777 -1.318257560  8.193428099    -0.000025575 -0.000014020  0.122054922
  length of vectors
     5.300522541  5.371408013  8.699061763     0.229773225  0.216318996  0.122054925

VASP's OUTCAR for polymorph S3, relaxed in r2SCAN+D4
  FREE ENERGIE OF THE ION-ELECTRON SYSTEM (eV)
  ---------------------------------------------------
  free  energy   TOTEN  =      -188.12672034 eV
  energy  without entropy=     -188.12672034  energy(sigma->0) =     -188.12672034
  Edisp (eV):   -1.32667
  in kB      -7.49985    -7.45537    -7.37624     0.01881     0.03427    -0.03680
  external pressure =       -7.44 kB  Pullay stress =        0.00 kB
 VOLUME and BASIS-vectors are now :
 -----------------------------------------------------------------------------
  energy-cutoff  :      600.00
  volume of cell :      203.87
      direct lattice vectors                 reciprocal lattice vectors
     5.302966386  0.000295899  0.001538397     0.188601952 -0.105987897 -0.076997414
     2.633326441  4.684464035  0.002000286    -0.000021855  0.213469242  0.034277593
     2.610229017 -1.317622418  8.207370637    -0.000035346 -0.000032160  0.121847779
  length of vectors
     5.302966617  5.373882716  8.712654999     0.229636087  0.216203772  0.121847789

VASP's OUTCAR for polymorph S3, relaxed in r2SCAN+rVV10
  FREE ENERGIE OF THE ION-ELECTRON SYSTEM (eV)
  ---------------------------------------------------
  free  energy   TOTEN  =      -182.82229162 eV
  energy  without entropy=     -182.82229162  energy(sigma->0) =     -182.82229162
  in kB      -7.16911    -7.30467    -7.34531    -0.05386    -0.08675     0.02946
  external pressure =       -7.27 kB  Pullay stress =        0.00 kB
 VOLUME and BASIS-vectors are now :
 -----------------------------------------------------------------------------
  energy-cutoff  :      600.00
  volume of cell :      203.32
      direct lattice vectors                 reciprocal lattice vectors
     5.301368772  0.001065616  0.005221114     0.188727380 -0.106208353 -0.076662184
     2.631342167  4.682277074 -0.009008662    -0.000076306  0.213679342  0.033867038
     2.599330291 -1.298385459  8.197838180    -0.000120282  0.000302457  0.122069421
  length of vectors
     5.301371450  5.371011204  8.697521117     0.229728816  0.216346581  0.122069855

VASP's OUTCAR for polymorph S2, relaxed in r2SCAN+D3(BJ)
  FREE ENERGIE OF THE ION-ELECTRON SYSTEM (eV)
  ---------------------------------------------------
  free  energy   TOTEN  =      -376.61368854 eV
  energy  without entropy=     -376.61368854  energy(sigma->0) =     -376.61368854
 Edisp (eV)   -3.14145
  in kB      -8.04607    -7.76213    -8.08328    -0.01637     0.14412    -0.15687
  external pressure =       -7.96 kB  Pullay stress =        0.00 kB
 VOLUME and BASIS-vectors are now :
 -----------------------------------------------------------------------------
  energy-cutoff  :      600.00
  volume of cell :      371.71
      direct lattice vectors                 reciprocal lattice vectors
     5.334176399  0.007498603  0.003158803     0.187526443 -0.040579422  0.001634855
     1.721735978  7.956355485 -0.004109268    -0.000172110  0.125718900 -0.007803754
     0.041312064  0.543864066  8.760768882    -0.000067696  0.000073600  0.114140983
  length of vectors
     5.334182605  8.140514988  8.777731268     0.191873732  0.125960986  0.114141026

VASP's OUTCAR for polymorph S2, relaxed in r2SCAN+D4
  FREE ENERGIE OF THE ION-ELECTRON SYSTEM (eV)
  ---------------------------------------------------
  free  energy   TOTEN  =      -376.37297416 eV
  energy  without entropy=     -376.37297416  energy(sigma->0) =     -376.37297416
  Edisp (eV):   -2.89384
  in kB      -8.18345    -7.76103    -8.22506     0.05817     0.16652    -0.18635
  external pressure =       -8.06 kB  Pullay stress =        0.00 kB
 VOLUME and BASIS-vectors are now :
 -----------------------------------------------------------------------------
  energy-cutoff  :      600.00
  volume of cell :      372.76
      direct lattice vectors                 reciprocal lattice vectors
     5.337611345  0.010740187  0.003949185     0.187430291 -0.040633970  0.001612928
     1.727671175  7.969043741 -0.002498886    -0.000246816  0.125536628 -0.007819652
     0.042964957  0.546182603  8.767055266    -0.000084500  0.000054086  0.114060430
  length of vectors
     5.337623611  8.154171452  8.784157299     0.191791123  0.125780176  0.114060474

VASP's OUTCAR for polymorph S2, relaxed in r2SCAN+rVV10
  FREE ENERGIE OF THE ION-ELECTRON SYSTEM (eV)
  ---------------------------------------------------
  free  energy   TOTEN  =      -365.85461520 eV
  energy  without entropy=     -365.85461520  energy(sigma->0) =     -365.85461520
  in kB      -7.90953    -8.52160    -7.67219    -0.06579     0.15638     0.05514
  external pressure =       -8.03 kB  Pullay stress =        0.00 kB
 VOLUME and BASIS-vectors are now :
 -----------------------------------------------------------------------------
  energy-cutoff  :      600.00
  volume of cell :      371.22
      direct lattice vectors                 reciprocal lattice vectors
     5.334459924 -0.007840956  0.000427204     0.187400598 -0.040593602  0.001697150
     1.722335573  7.951938777  0.018336043     0.000185420  0.125732879 -0.007608421
     0.035439096  0.529416043  8.749722834    -0.000009538 -0.000261506  0.114305196
  length of vectors
     5.334465704  8.136344778  8.765796424     0.191754283  0.125963007  0.114305496

VASP's OUTCAR for polymorph S4, relaxed in r2SCAN+D3(BJ)
  FREE ENERGIE OF THE ION-ELECTRON SYSTEM (eV)
  ---------------------------------------------------
  free  energy   TOTEN  =      -752.89470460 eV
  energy  without entropy=     -752.89470460  energy(sigma->0) =     -752.89470460
 Edisp (eV)   -6.23996
  in kB      -8.19853    -8.12881    -8.07370    -0.00253     0.05325    -0.02221
  external pressure =       -8.13 kB  Pullay stress =        0.00 kB
 VOLUME and BASIS-vectors are now :
 -----------------------------------------------------------------------------
  energy-cutoff  :      600.00
  volume of cell :      748.44
      direct lattice vectors                 reciprocal lattice vectors
     5.362966751  0.000009160  0.000674105     0.186462840  0.000879013  0.008868238
    -0.041208547  8.704436179  0.003670403    -0.000001265  0.114880359  0.008499932
    -0.756907798 -1.186226095 16.032259314    -0.000007840 -0.000026338  0.062371922
  length of vectors
     5.362966793  8.704534497 16.093892645     0.186675679  0.115194382  0.062371928

VASP's OUTCAR for polymorph S4, relaxed in r2SCAN+D4
  FREE ENERGIE OF THE ION-ELECTRON SYSTEM (eV)
  ---------------------------------------------------
  free  energy   TOTEN  =      -752.41108329 eV
  energy  without entropy=     -752.41108329  energy(sigma->0) =     -752.41108329
  Edisp (eV):   -5.74244
  in kB      -7.94805    -7.91167    -7.82531     0.00466     0.02130    -0.05218
  external pressure =       -7.90 kB  Pullay stress =        0.00 kB
 VOLUME and BASIS-vectors are now :
 -----------------------------------------------------------------------------
  energy-cutoff  :      600.00
  volume of cell :      750.46
      direct lattice vectors                 reciprocal lattice vectors
     5.366759020 -0.000176269  0.001141304     0.186330346  0.000886786  0.008839953
    -0.041538611  8.709681819  0.001841143     0.000001961  0.114812967  0.008512243
    -0.756006647 -1.190281506 16.054668093    -0.000013246 -0.000013230  0.062285575
  length of vectors
     5.366759144  8.709781067 16.116472433     0.186542031  0.115128084  0.062285578

VASP's OUTCAR for polymorph S4, relaxed in r2SCAN+rVV10
  FREE ENERGIE OF THE ION-ELECTRON SYSTEM (eV)
  ---------------------------------------------------
  free  energy   TOTEN  =      -731.35811643 eV
  energy  without entropy=     -731.35811643  energy(sigma->0) =     -731.35811643
  in kB      -7.78965    -7.63137    -7.45507     0.00700     0.00587    -0.07517
  external pressure =       -7.63 kB  Pullay stress =        0.00 kB
 VOLUME and BASIS-vectors are now :
 -----------------------------------------------------------------------------
  energy-cutoff  :      600.00
  volume of cell :      748.77
      direct lattice vectors                 reciprocal lattice vectors
     5.364239406 -0.007619582 -0.001181625     0.186422537  0.000611394  0.008850519
    -0.028865742  8.705137833  0.006661202     0.000165066  0.114868629  0.008635151
    -0.757279624 -1.204262992 16.034118195     0.000013670 -0.000047676  0.062364074
  length of vectors
     5.364244948  8.705188240 16.097101232     0.186633511  0.115192860  0.062364094

VASP's OUTCAR for polymorph S7, relaxed in r2SCAN+D3(BJ)
  FREE ENERGIE OF THE ION-ELECTRON SYSTEM (eV)
  ---------------------------------------------------
  free  energy   TOTEN  =      -564.55432548 eV
  energy  without entropy=     -564.55432548  energy(sigma->0) =     -564.55432548
 Edisp (eV)   -4.32537
  in kB      -7.57506    -7.54614    -7.47234     0.01134     0.09015     0.03358
  external pressure =       -7.53 kB  Pullay stress =        0.00 kB
 VOLUME and BASIS-vectors are now :
 -----------------------------------------------------------------------------
  energy-cutoff  :      600.00
  volume of cell :      604.40
      direct lattice vectors                 reciprocal lattice vectors
     5.309607858 -0.001050367  0.001484927     0.188355212  0.105897530  0.012740670
    -2.642423429  4.699946049  0.000121500     0.000037144  0.212788826  0.017700793
    -0.505640343 -2.014798029 24.221812409    -0.000011547 -0.000007559  0.041284232
  length of vectors
     5.309608170  5.391835908 24.310723552     0.216458535  0.213523778  0.041284235

VASP's OUTCAR for polymorph S7, relaxed in r2SCAN+D4
  FREE ENERGIE OF THE ION-ELECTRON SYSTEM (eV)
  ---------------------------------------------------
  free  energy   TOTEN  =      -564.25313557 eV
  energy  without entropy=     -564.25313557  energy(sigma->0) =     -564.25313557
  Edisp (eV):   -4.01438
  in kB      -7.45389    -7.40437    -7.13663     0.00935     0.09079     0.02628
  external pressure =       -7.33 kB  Pullay stress =        0.00 kB
 VOLUME and BASIS-vectors are now :
 -----------------------------------------------------------------------------
  energy-cutoff  :      600.00
  volume of cell :      605.87
      direct lattice vectors                 reciprocal lattice vectors
     5.311450283 -0.001411142  0.001774094     0.188296380  0.105849964  0.012687001
    -2.643659098  4.702677819  0.001037189     0.000050615  0.212669369  0.017625655
    -0.504363148 -2.010399281 24.258722743    -0.000013773 -0.000016834  0.041220604
  length of vectors
     5.311450767  5.394822812 24.347108998     0.216380918  0.213398517  0.041220610

VASP's OUTCAR for polymorph S7, relaxed in r2SCAN+rVV10
  FREE ENERGIE OF THE ION-ELECTRON SYSTEM (eV)
  ---------------------------------------------------
  free  energy   TOTEN  =      -548.34832180 eV
  energy  without entropy=     -548.34832180  energy(sigma->0) =     -548.34832180
  in kB      -7.72453    -7.61586    -7.59522     0.00411    -0.01041     0.01209
  external pressure =       -7.65 kB  Pullay stress =        0.00 kB
 VOLUME and BASIS-vectors are now :
 -----------------------------------------------------------------------------
  energy-cutoff  :      600.00
  volume of cell :      604.37
      direct lattice vectors                 reciprocal lattice vectors
     5.312375234 -0.000255546 -0.001325227     0.188248009  0.105870165  0.012832615
    -2.642644051  4.698476080  0.003432306     0.000014696  0.212830177  0.017871442
    -0.507133903 -2.033136785 24.212949751     0.000010301 -0.000024375  0.041298383
  length of vectors
     5.312375405  5.390663859 24.303451723     0.216357299  0.213579196  0.041298391

VASP's OUTCAR for polymorph S9, relaxed in r2SCAN+D3(BJ)
  FREE ENERGIE OF THE ION-ELECTRON SYSTEM (eV)
  ---------------------------------------------------
  free  energy   TOTEN  =      -564.55344292 eV
  energy  without entropy=     -564.55344292  energy(sigma->0) =     -564.55344292
 Edisp (eV)   -4.32214
  in kB      -7.75581    -7.51505    -7.52719    -0.04948     0.00326    -0.01090
  external pressure =       -7.60 kB  Pullay stress =        0.00 kB
 VOLUME and BASIS-vectors are now :
 -----------------------------------------------------------------------------
  energy-cutoff  :      600.00
  volume of cell :      604.73
      direct lattice vectors                 reciprocal lattice vectors
     5.339498981 -0.000144993 -0.000447051     0.187279545 -0.106505267 -0.012566532
     2.654552200  4.667676622  0.000889874     0.000006283  0.214234716  0.005557254
     1.270125916 -0.629429097 24.263345992     0.000003450 -0.000009820  0.041213996
  length of vectors
     5.339499002  5.369716307 24.304718874     0.215812228  0.214306782  0.041213997

VASP's OUTCAR for polymorph S9, relaxed in r2SCAN+D4
  FREE ENERGIE OF THE ION-ELECTRON SYSTEM (eV)
  ---------------------------------------------------
  free  energy   TOTEN  =      -564.25251431 eV
  energy  without entropy=     -564.25251431  energy(sigma->0) =     -564.25251431
  Edisp (eV):   -4.01166
  in kB      -7.47616    -7.21308    -7.25016    -0.03485    -0.00198    -0.01516
  external pressure =       -7.31 kB  Pullay stress =        0.00 kB
 VOLUME and BASIS-vectors are now :
 -----------------------------------------------------------------------------
  energy-cutoff  :      600.00
  volume of cell :      606.25
      direct lattice vectors                 reciprocal lattice vectors
     5.341162578 -0.000099600 -0.000349454     0.187222351 -0.106453365 -0.012548027
     2.655468778  4.670162774  0.000682413     0.000004361  0.214121998  0.005621919
     1.266053363 -0.638140594 24.303876436     0.000002692 -0.000007543  0.041145361
  length of vectors
     5.341162590  5.372330521 24.345195097     0.215735904  0.214195789  0.041145362

VASP's OUTCAR for polymorph S9, relaxed in r2SCAN+rVV10
  FREE ENERGIE OF THE ION-ELECTRON SYSTEM (eV)
  ---------------------------------------------------
  free  energy   TOTEN  =      -548.34504098 eV
  energy  without entropy=     -548.34504098  energy(sigma->0) =     -548.34504098
  in kB      -7.95026    -7.79385    -7.68538     0.05627    -0.09764    -0.07761
  external pressure =       -7.81 kB  Pullay stress =        0.00 kB
 VOLUME and BASIS-vectors are now :
 -----------------------------------------------------------------------------
  energy-cutoff  :      600.00
  volume of cell :      604.96
      direct lattice vectors                 reciprocal lattice vectors
     5.341866455  0.000785589 -0.011209423     0.187189038 -0.106440472 -0.012915380
     2.654108902  4.668879349 -0.010656300    -0.000020554  0.214207752  0.005217264
     1.337705320 -0.590647675 24.255778374     0.000086497  0.000044918  0.041223613
  length of vectors
     5.341878274  5.370553230 24.299816969     0.215722315  0.214271280  0.041223728

VASP's OUTCAR for polymorph S8, relaxed in r2SCAN+D3(BJ)
  FREE ENERGIE OF THE ION-ELECTRON SYSTEM (eV)
  ---------------------------------------------------
  free  energy   TOTEN  =      -564.50115165 eV
  energy  without entropy=     -564.50115165  energy(sigma->0) =     -564.50115165
 Edisp (eV)   -4.37331
  in kB      -7.71747    -7.70018    -7.64359     0.06132    -0.07868    -0.02739
  external pressure =       -7.69 kB  Pullay stress =        0.00 kB
 VOLUME and BASIS-vectors are now :
 -----------------------------------------------------------------------------
  energy-cutoff  :      600.00
  volume of cell :      598.26
      direct lattice vectors                 reciprocal lattice vectors
     5.311135521 -0.000691903 -0.000611281     0.188270812 -0.106503865  0.008973162
     2.644217080  4.673937205 -0.004069553     0.000025022  0.213916700 -0.024723205
     0.426923289  2.784831844 24.096095528     0.000004780  0.000033426  0.041496552
  length of vectors
     5.311135602  5.370064201 24.260242612     0.216493624  0.215340642  0.041496565

VASP's OUTCAR for polymorph S8, relaxed in r2SCAN+D4
  FREE ENERGIE OF THE ION-ELECTRON SYSTEM (eV)
  ---------------------------------------------------
  free  energy   TOTEN  =      -564.19715100 eV
  energy  without entropy=     -564.19715100  energy(sigma->0) =     -564.19715100
  Edisp (eV):   -4.05942
  in kB      -7.66652    -7.67187    -7.44212     0.09197    -0.09951    -0.05903
  external pressure =       -7.59 kB  Pullay stress =        0.00 kB
 VOLUME and BASIS-vectors are now :
 -----------------------------------------------------------------------------
  energy-cutoff  :      600.00
  volume of cell :      599.75
      direct lattice vectors                 reciprocal lattice vectors
     5.312992368 -0.000829630 -0.001061225     0.188203024 -0.106433293  0.008982524
     2.645020634  4.676779555 -0.003989377     0.000028449  0.213785192 -0.024699944
     0.424959729  2.788136664 24.132621888     0.000008281  0.000030661  0.041433998
  length of vectors
     5.312992538  5.372933750 24.296866795     0.216400347  0.215207333  0.041434010

VASP's OUTCAR for polymorph S8, relaxed in r2SCAN+rVV10
  FREE ENERGIE OF THE ION-ELECTRON SYSTEM (eV)
  ---------------------------------------------------
  free  energy   TOTEN  =      -548.31099148 eV
  energy  without entropy=     -548.31099148  energy(sigma->0) =     -548.31099148
  in kB      -7.17331    -7.03790    -7.67410     0.04299    -0.19085    -0.09468
  external pressure =       -7.30 kB  Pullay stress =        0.00 kB
 VOLUME and BASIS-vectors are now :
 -----------------------------------------------------------------------------
  energy-cutoff  :      600.00
  volume of cell :      598.48
      direct lattice vectors                 reciprocal lattice vectors
     5.313488301  0.001402144  0.000893237     0.188226854 -0.106519571  0.009142800
     2.644764745  4.673217597 -0.002911025    -0.000052261  0.213999306 -0.025041857
     0.425456574  2.820679820 24.103694981    -0.000006982  0.000029792  0.041484052
  length of vectors
     5.313488561  5.369706858 24.271904739     0.216470226  0.215459509  0.041484063

VASP's OUTCAR for polymorph S21, relaxed in r2SCAN+D3(BJ)
  FREE ENERGIE OF THE ION-ELECTRON SYSTEM (eV)
  ---------------------------------------------------
  free  energy   TOTEN  =      -376.52137319 eV
  energy  without entropy=     -376.52137319  energy(sigma->0) =     -376.52137319
 Edisp (eV)   -3.04550
  in kB      -7.32676    -8.14886    -6.52351    -0.04815    -0.15196     0.06106
  external pressure =       -7.33 kB  Pullay stress =        0.00 kB
 VOLUME and BASIS-vectors are now :
 -----------------------------------------------------------------------------
  energy-cutoff  :      600.00
  volume of cell :      383.58
      direct lattice vectors                 reciprocal lattice vectors
     5.504761207  0.001025973  0.006007967     0.181663891 -0.000140525 -0.002695288
     0.004667853  6.113583971 -0.004129336    -0.000030470  0.163570188 -0.000014751
     0.169109826  0.001059393 11.398041812    -0.000095767  0.000059333  0.087735784
  length of vectors
     5.504764581  6.113587148 11.399296312     0.181683938  0.163570192  0.087735856

VASP's OUTCAR for polymorph S21, relaxed in r2SCAN+D4
  FREE ENERGIE OF THE ION-ELECTRON SYSTEM (eV)
  ---------------------------------------------------
  free  energy   TOTEN  =      -376.30869296 eV
  energy  without entropy=     -376.30869296  energy(sigma->0) =     -376.30869296
  Edisp (eV):   -2.82220
  in kB      -8.26836    -9.03197    -7.88996    -0.04269    -0.11807     0.10630
  external pressure =       -8.40 kB  Pullay stress =        0.00 kB
 VOLUME and BASIS-vectors are now :
 -----------------------------------------------------------------------------
  energy-cutoff  :      600.00
  volume of cell :      385.16
      direct lattice vectors                 reciprocal lattice vectors
     5.511406521 -0.000211259  0.009794398     0.181446880 -0.000101775 -0.002811513
     0.003298540  6.113391551 -0.008421792     0.000006093  0.163575458  0.000099751
     0.177128839 -0.006977827 11.431632172    -0.000155456  0.000120595  0.087479055
  length of vectors
     5.511415228  6.113398242 11.433006492     0.181468689  0.163575488  0.087479276

VASP's OUTCAR for polymorph S21, relaxed in r2SCAN+rVV10
  FREE ENERGIE OF THE ION-ELECTRON SYSTEM (eV)
  ---------------------------------------------------
  free  energy   TOTEN  =      -365.77161985 eV
  energy  without entropy=     -365.77161985  energy(sigma->0) =     -365.77161985
  in kB      -6.40445    -7.65450    -6.21725     0.01739    -0.16506     0.09425
  external pressure =       -6.76 kB  Pullay stress =        0.00 kB
 VOLUME and BASIS-vectors are now :
 -----------------------------------------------------------------------------
  energy-cutoff  :      600.00
  volume of cell :      382.89
      direct lattice vectors                 reciprocal lattice vectors
     5.503961214 -0.005890935 -0.024654349     0.181672373 -0.000100389 -0.003314297
     0.002892698  6.110496288 -0.026523024     0.000172534  0.163650206 -0.000585314
     0.207696292  0.040495738 11.383592947     0.000393864  0.000381077  0.087837185
  length of vectors
     5.504019585  6.110554535 11.385559540     0.181702630  0.163651344  0.087838895

VASP's OUTCAR for polymorph S5, relaxed in r2SCAN+D3(BJ)
  FREE ENERGIE OF THE ION-ELECTRON SYSTEM (eV)
  ---------------------------------------------------
  free  energy   TOTEN  =      -752.86528384 eV
  energy  without entropy=     -752.86528384  energy(sigma->0) =     -752.86528384
 Edisp (eV)   -6.27418
  in kB      -8.04760    -8.09107    -8.05872     0.01402     0.00717     0.04148
  external pressure =       -8.07 kB  Pullay stress =        0.00 kB
 VOLUME and BASIS-vectors are now :
 -----------------------------------------------------------------------------
  energy-cutoff  :      600.00
  volume of cell :      743.96
      direct lattice vectors                 reciprocal lattice vectors
     8.441030370  0.003183247  0.003791890     0.118447068  0.012304916  0.038380129
    -0.902263566  8.685468059 -0.000090633    -0.000045917  0.115130131  0.005564915
    -3.236417312 -0.491693414 10.145728932    -0.000044269 -0.000003570  0.098549348
  length of vectors
     8.441031822  8.732206763 10.660768030     0.125116558  0.115264554  0.098549358

VASP's OUTCAR for polymorph S5, relaxed in r2SCAN+D4
  FREE ENERGIE OF THE ION-ELECTRON SYSTEM (eV)
  ---------------------------------------------------
  free  energy   TOTEN  =      -752.37716483 eV
  energy  without entropy=     -752.37716483  energy(sigma->0) =     -752.37716483
  Edisp (eV):   -5.77368
  in kB      -8.77435    -8.43171    -8.48009     0.04103     0.04411     0.12131
  external pressure =       -8.56 kB  Pullay stress =        0.00 kB
 VOLUME and BASIS-vectors are now :
 -----------------------------------------------------------------------------
  energy-cutoff  :      600.00
  volume of cell :      745.81
      direct lattice vectors                 reciprocal lattice vectors
     8.451971584  0.007557617  0.004205851     0.118285571  0.012224717  0.038356932
    -0.898944957  8.691969172  0.001964527    -0.000105618  0.115036554  0.005535031
    -3.240374905 -0.491312448 10.149293249    -0.000048997 -0.000027333  0.098512062
  length of vectors
     8.451976010  8.738331304 10.665344387     0.124948687  0.115169686  0.098512078

VASP's OUTCAR for polymorph S5, relaxed in r2SCAN+rVV10
  FREE ENERGIE OF THE ION-ELECTRON SYSTEM (eV)
  ---------------------------------------------------
  free  energy   TOTEN  =      -731.35089438 eV
  energy  without entropy=     -731.35089438  energy(sigma->0) =     -731.35089438
  in kB      -8.22553    -7.54655    -7.67782    -0.13857     0.08096    -0.07924
  external pressure =       -7.82 kB  Pullay stress =        0.00 kB
 VOLUME and BASIS-vectors are now :
 -----------------------------------------------------------------------------
  energy-cutoff  :      600.00
  volume of cell :      743.86
      direct lattice vectors                 reciprocal lattice vectors
     8.450000856 -0.011079892  0.000221475     0.118358221  0.012236379  0.038438661
    -0.895116321  8.679098930 -0.006669450     0.000150961  0.115239117  0.005482480
    -3.245126540 -0.478371589 10.144498470    -0.000002485  0.000075496  0.098578363
  length of vectors
     8.450008123  8.725138162 10.661638469     0.125043704  0.115369556  0.098578392

VASP's OUTCAR for polymorph S6, relaxed in r2SCAN+D3(BJ)
  FREE ENERGIE OF THE ION-ELECTRON SYSTEM (eV)
  ---------------------------------------------------
  free  energy   TOTEN  =      -752.67808961 eV
  energy  without entropy=     -752.67808961  energy(sigma->0) =     -752.67808961
 Edisp (eV)   -5.73377
  in kB      -7.52860    -7.20944    -7.18797    -0.16365     0.04661    -0.04185
  external pressure =       -7.31 kB  Pullay stress =        0.00 kB
 VOLUME and BASIS-vectors are now :
 -----------------------------------------------------------------------------
  energy-cutoff  :      600.00
  volume of cell :      810.33
      direct lattice vectors                 reciprocal lattice vectors
     5.308407815 -0.003334285 -0.002721341     0.188428722  0.041677409  0.043189531
    -2.570250897 11.619025584  0.001347863     0.000059886  0.086077668  0.011351692
    -2.629153608 -1.731188652 13.141136353     0.000039015 -0.000000198  0.076104699
  length of vectors
     5.308409560 11.899913740 13.512917061     0.197756732  0.086822977  0.076104709

VASP's OUTCAR for polymorph S6, relaxed in r2SCAN+D4
  FREE ENERGIE OF THE ION-ELECTRON SYSTEM (eV)
  ---------------------------------------------------
  free  energy   TOTEN  =      -752.28077875 eV
  energy  without entropy=     -752.28077875  energy(sigma->0) =     -752.28077875
  Edisp (eV):   -5.32007
  in kB      -7.86642    -7.71213    -7.85382    -0.10049     0.00201     0.00982
  external pressure =       -7.81 kB  Pullay stress =        0.00 kB
 VOLUME and BASIS-vectors are now :
 -----------------------------------------------------------------------------
  energy-cutoff  :      600.00
  volume of cell :      812.84
      direct lattice vectors                 reciprocal lattice vectors
     5.310335759 -0.004623998 -0.003217110     0.188374402  0.041638603  0.043139326
    -2.574008574 11.638047268  0.006613449     0.000081677  0.085936710  0.011301620
    -2.630909469 -1.727630938 13.155795011     0.000046024 -0.000033018  0.076016998
  length of vectors
     5.310338747 11.919299816 13.527059387     0.197685836  0.086676706  0.076017019

VASP's OUTCAR for polymorph S6, relaxed in r2SCAN+rVV10
  FREE ENERGIE OF THE ION-ELECTRON SYSTEM (eV)
  ---------------------------------------------------
  free  energy   TOTEN  =      -731.06626957 eV
  energy  without entropy=     -731.06626957  energy(sigma->0) =     -731.06626957
  in kB      -7.26353    -7.44560    -7.33299    -0.24248    -0.17204    -0.27714
  external pressure =       -7.35 kB  Pullay stress =        0.00 kB
 VOLUME and BASIS-vectors are now :
 -----------------------------------------------------------------------------
  energy-cutoff  :      600.00
  volume of cell :      810.46
      direct lattice vectors                 reciprocal lattice vectors
     5.309548490 -0.000310779 -0.000714705     0.188348154  0.041654302  0.042973163
    -2.562817518 11.637752280 -0.047948390     0.000006515  0.085974066  0.011015736
    -2.622416321 -1.681304479 13.123558974     0.000010281  0.000316384  0.076241430
  length of vectors
     5.309548547 11.916694626 13.488204189     0.197627935  0.086676909  0.076242087

VASP's OUTCAR for MnS, relaxed in r2SCAN+D3(BJ)
  FREE ENERGIE OF THE ION-ELECTRON SYSTEM (eV)
  ---------------------------------------------------
  free  energy   TOTEN  =       -26.90144799 eV
  energy  without entropy=      -26.89943767  energy(sigma->0) =      -26.90044283
 Edisp (eV)   -0.39033
  in kB      -9.74277    -9.74277    -9.74277     0.00000     0.00000    -0.00000
  external pressure =       -9.74 kB  Pullay stress =        0.00 kB
 VOLUME and BASIS-vectors are now :
 -----------------------------------------------------------------------------
  energy-cutoff  :      600.00
  volume of cell :       34.75
      direct lattice vectors                 reciprocal lattice vectors
    -0.000000000  2.590165309  2.590165309    -0.193037872  0.193037872  0.193037872
     2.590165309 -0.000000000  2.590165309     0.193037872 -0.193037872  0.193037872
     2.590165309  2.590165309 -0.000000000     0.193037872  0.193037872 -0.193037872
  length of vectors
     3.663046908  3.663046908  3.663046908     0.334351403  0.334351403  0.334351403

VASP's OUTCAR for MnS, relaxed in r2SCAN+D4
  FREE ENERGIE OF THE ION-ELECTRON SYSTEM (eV)
  ---------------------------------------------------
  free  energy   TOTEN  =       -26.80638027 eV
  energy  without entropy=      -26.80463379  energy(sigma->0) =      -26.80550703
  Edisp (eV):   -0.29276
  in kB      -8.44852    -8.44852    -8.44852     0.00000    -0.00000     0.00000
  external pressure =       -8.45 kB  Pullay stress =        0.00 kB
 VOLUME and BASIS-vectors are now :
 -----------------------------------------------------------------------------
  energy-cutoff  :      600.00
  volume of cell :       35.01
      direct lattice vectors                 reciprocal lattice vectors
     0.000000000  2.596554701  2.596554701    -0.192562860  0.192562860  0.192562860
     2.596554701 -0.000000000  2.596554701     0.192562860 -0.192562860  0.192562860
     2.596554701  2.596554701 -0.000000000     0.192562860  0.192562860 -0.192562860
  length of vectors
     3.672082874  3.672082874  3.672082874     0.333528658  0.333528658  0.333528658

VASP's OUTCAR for MnS, relaxed in r2SCAN+rVV10
  FREE ENERGIE OF THE ION-ELECTRON SYSTEM (eV)
  ---------------------------------------------------
  free  energy   TOTEN  =       -25.96255588 eV
  energy  without entropy=      -25.96071372  energy(sigma->0) =      -25.96163480
  in kB      -8.62976    -8.62976    -8.62976     0.00000     0.00000     0.00000
  external pressure =       -8.63 kB  Pullay stress =        0.00 kB
 VOLUME and BASIS-vectors are now :
 -----------------------------------------------------------------------------
  energy-cutoff  :      600.00
  volume of cell :       35.06
      direct lattice vectors                 reciprocal lattice vectors
    -0.000000000  2.597660832  2.597660832    -0.192480863  0.192480863  0.192480863
     2.597660832  0.000000000  2.597660832     0.192480863 -0.192480863  0.192480863
     2.597660832  2.597660832  0.000000000     0.192480863  0.192480863 -0.192480863
  length of vectors
     3.673647180  3.673647180  3.673647180     0.333386635  0.333386635  0.333386635

VASP's OUTCAR for MnSO4, relaxed in r2SCAN+D3(BJ)
  FREE ENERGIE OF THE ION-ELECTRON SYSTEM (eV)
  ---------------------------------------------------
  free  energy   TOTEN  =      -118.76157803 eV
  energy  without entropy=     -118.76157803  energy(sigma->0) =     -118.76157803
 Edisp (eV)   -0.97736
  in kB      -6.30985    -6.31932    -6.34351     0.00000    -0.00000     0.00000
  external pressure =       -6.32 kB  Pullay stress =        0.00 kB
 VOLUME and BASIS-vectors are now :
 -----------------------------------------------------------------------------
  energy-cutoff  :      600.00
  volume of cell :      141.92
      direct lattice vectors                 reciprocal lattice vectors
     2.637533475 -3.994828777  0.000000000     0.189571054 -0.125161810  0.000000000
     2.637533475  3.994828777  0.000000000     0.189571054  0.125161810 -0.000000000
     0.000000000  0.000000000  6.734519829    -0.000000000  0.000000000  0.148488686
  length of vectors
     4.786986504  4.786986504  6.734519829     0.227162195  0.227162195  0.148488686

VASP's OUTCAR for MnSO4, relaxed in r2SCAN+D4
  FREE ENERGIE OF THE ION-ELECTRON SYSTEM (eV)
  ---------------------------------------------------
  free  energy   TOTEN  =      -118.75210157 eV
  energy  without entropy=     -118.75210157  energy(sigma->0) =     -118.75210157
  Edisp (eV):   -0.96561
  in kB      -6.37523    -6.46850    -6.39994     0.00000     0.00000     0.00000
  external pressure =       -6.41 kB  Pullay stress =        0.00 kB
 VOLUME and BASIS-vectors are now :
 -----------------------------------------------------------------------------
  energy-cutoff  :      600.00
  volume of cell :      142.29
      direct lattice vectors                 reciprocal lattice vectors
     2.637972815 -3.998072373  0.000000000     0.189539482 -0.125060267  0.000000000
     2.637972815  3.998072373  0.000000000     0.189539482  0.125060267  0.000000000
     0.000000000  0.000000000  6.745722000     0.000000000  0.000000000  0.148242101
  length of vectors
     4.789935623  4.789935623  6.745722000     0.227079910  0.227079910  0.148242101

VASP's OUTCAR for MnSO4, relaxed in r2SCAN+rVV10
  FREE ENERGIE OF THE ION-ELECTRON SYSTEM (eV)
  ---------------------------------------------------
  free  energy   TOTEN  =      -115.07723854 eV
  energy  without entropy=     -115.07723854  energy(sigma->0) =     -115.07723854
  in kB      -6.58977    -7.43175    -7.89535     0.00000    -0.00000     0.00000
  external pressure =       -7.31 kB  Pullay stress =        0.00 kB
 VOLUME and BASIS-vectors are now :
 -----------------------------------------------------------------------------
  energy-cutoff  :      600.00
  volume of cell :      141.71
      direct lattice vectors                 reciprocal lattice vectors
     2.636881509 -3.988096352  0.000000000     0.189617925 -0.125373099  0.000000000
     2.636881509  3.988096352  0.000000000     0.189617925  0.125373099 -0.000000000
     0.000000000  0.000000000  6.737741067    -0.000000000  0.000000000  0.148417695
  length of vectors
     4.781009998  4.781009998  6.737741067     0.227317776  0.227317776  0.148417695

VASP's OUTCAR for MnSnO3, relaxed in r2SCAN+D3(BJ)
  FREE ENERGIE OF THE ION-ELECTRON SYSTEM (eV)
  ---------------------------------------------------
  free  energy   TOTEN  =      -138.43928032 eV
  energy  without entropy=     -138.43928032  energy(sigma->0) =     -138.43928032
 Edisp (eV)   -1.15942
  in kB      -8.61524    -8.61524    -8.80471     0.00077     0.00000    -0.00000
  external pressure =       -8.68 kB  Pullay stress =        0.00 kB
 VOLUME and BASIS-vectors are now :
 -----------------------------------------------------------------------------
  energy-cutoff  :      600.00
  volume of cell :      119.28
      direct lattice vectors                 reciprocal lattice vectors
    -2.680138065  4.642135300  0.000000000    -0.186557553  0.107709054  0.069534187
     2.680138065  4.642135300  0.000000000     0.186557553  0.107709054  0.069534187
     0.000000000  3.094756866 -4.793804977     0.000000000  0.000000000 -0.208602562
  length of vectors
     5.360276130  5.360276130  5.705969350     0.226362462  0.226362462  0.208602562

VASP's OUTCAR for MnSnO3, relaxed in r2SCAN+D4
  FREE ENERGIE OF THE ION-ELECTRON SYSTEM (eV)
  ---------------------------------------------------
  free  energy   TOTEN  =      -138.32886584 eV
  energy  without entropy=     -138.32886584  energy(sigma->0) =     -138.32886584
  Edisp (eV):   -1.04641
  in kB      -8.09240    -8.09240    -8.18606     0.00080     0.00000     0.00000
  external pressure =       -8.12 kB  Pullay stress =        0.00 kB
 VOLUME and BASIS-vectors are now :
 -----------------------------------------------------------------------------
  energy-cutoff  :      600.00
  volume of cell :      119.58
      direct lattice vectors                 reciprocal lattice vectors
    -2.681673733  4.644795155  0.000000000    -0.186450721  0.107647374  0.069439848
     2.681673733  4.644795155  0.000000000     0.186450721  0.107647374  0.069439848
     0.000000000  3.096530103 -4.800317731     0.000000000  0.000000000 -0.208319544
  length of vectors
     5.363347466  5.363347466  5.712403085     0.226216093  0.226216093  0.208319544

VASP's OUTCAR for MnSnO3, relaxed in r2SCAN+rVV10
  FREE ENERGIE OF THE ION-ELECTRON SYSTEM (eV)
  ---------------------------------------------------
  free  energy   TOTEN  =      -134.65642905 eV
  energy  without entropy=     -134.65642905  energy(sigma->0) =     -134.65642905
  in kB      -8.90207    -8.90207    -8.95045    -0.00078     0.00000    -0.00000
  external pressure =       -8.92 kB  Pullay stress =        0.00 kB
 VOLUME and BASIS-vectors are now :
 -----------------------------------------------------------------------------
  energy-cutoff  :      600.00
  volume of cell :      119.39
      direct lattice vectors                 reciprocal lattice vectors
    -5.364530541  0.000000000 -0.000000000    -0.186409601 -0.107623634  0.139162743
     2.682265271 -4.645819728  0.000000000    -0.000000000 -0.215247267  0.069581372
     2.682265271  1.548606576  4.790554221    -0.000000000  0.000000000  0.208744115
  length of vectors
     5.364530541  5.364530541  5.704571767     0.256315538  0.226214397  0.208744115

VASP's OUTCAR for Mn2SnO4, relaxed in r2SCAN+D3(BJ)
  FREE ENERGIE OF THE ION-ELECTRON SYSTEM (eV)
  ---------------------------------------------------
  free  energy   TOTEN  =      -191.17160743 eV
  energy  without entropy=     -191.16846791  energy(sigma->0) =     -191.17003767
 Edisp (eV)   -1.39993
  in kB      -9.87990   -10.09912   -10.22104     0.00000    -0.00000     0.00000
  external pressure =      -10.07 kB  Pullay stress =        0.00 kB
 VOLUME and BASIS-vectors are now :
 -----------------------------------------------------------------------------
  energy-cutoff  :      600.00
  volume of cell :      174.51
      direct lattice vectors                 reciprocal lattice vectors
     6.182680441 -0.000000000  0.000000000     0.161742146  0.158590600 -0.000000000
    -3.091340220  3.152771977  4.476312273     0.000000000  0.158590600  0.111699088
     3.091340220 -3.152771977  4.476312273    -0.000000000 -0.158590600  0.111699088
  length of vectors
     6.182680441  6.287585154  6.287585154     0.226520419  0.193978516  0.193978516

VASP's OUTCAR for Mn2SnO4, relaxed in r2SCAN+D4
  FREE ENERGIE OF THE ION-ELECTRON SYSTEM (eV)
  ---------------------------------------------------
  free  energy   TOTEN  =      -191.20570312 eV
  energy  without entropy=     -191.20261126  energy(sigma->0) =     -191.20415719
  Edisp (eV):   -1.43259
  in kB      -9.89598   -10.16907   -10.26700    -0.00000    -0.00000     0.00000
  external pressure =      -10.11 kB  Pullay stress =        0.00 kB
 VOLUME and BASIS-vectors are now :
 -----------------------------------------------------------------------------
  energy-cutoff  :      600.00
  volume of cell :      174.72
      direct lattice vectors                 reciprocal lattice vectors
     6.185487780  0.000000000  0.000000000     0.161668737  0.158572544 -0.000000000
    -3.092743890  3.153130964  4.479095389     0.000000000  0.158572544  0.111629683
     3.092743890 -3.153130964  4.479095389     0.000000000 -0.158572544  0.111629683
  length of vectors
     6.185487780  6.290436801  6.290436801     0.226455365  0.193923794  0.193923794

VASP's OUTCAR for Mn2SnO4, relaxed in r2SCAN+rVV10
  FREE ENERGIE OF THE ION-ELECTRON SYSTEM (eV)
  ---------------------------------------------------
  free  energy   TOTEN  =      -185.87061181 eV
  energy  without entropy=     -185.86681869  energy(sigma->0) =     -185.86871525
  in kB     -10.40635   -10.62252   -10.40411     0.00000    -0.00000     0.00000
  external pressure =      -10.48 kB  Pullay stress =        0.00 kB
 VOLUME and BASIS-vectors are now :
 -----------------------------------------------------------------------------
  energy-cutoff  :      600.00
  volume of cell :      174.56
      direct lattice vectors                 reciprocal lattice vectors
     6.182401909 -0.000000000 -0.000000000     0.161749432  0.158548173 -0.000000000
    -3.091200954  3.153615644  4.476495318     0.000000000  0.158548173  0.111694521
     3.091200954 -3.153615644  4.476495318     0.000000000 -0.158548173  0.111694521
  length of vectors
     6.182401909  6.288070077  6.288070077     0.226495921  0.193941201  0.193941201

VASP's OUTCAR for SO2 gas, relaxed in r2SCAN+D3(BJ)
  FREE ENERGIE OF THE ION-ELECTRON SYSTEM (eV)
  ---------------------------------------------------
  free  energy   TOTEN  =       -22.90671832 eV
  energy  without entropy=      -22.90671832  energy(sigma->0) =      -22.90671832
 Edisp (eV)   -0.00932
  in kB      -0.04005    -0.03621    -0.01981     0.00864    -0.01069    -0.00854
  external pressure =       -0.03 kB  Pullay stress =        0.00 kB
 VOLUME and BASIS-vectors are now :
 -----------------------------------------------------------------------------
  energy-cutoff  :      600.00
  volume of cell :     2028.82
      direct lattice vectors                 reciprocal lattice vectors
    12.129480000 -0.000000000 -0.000000000     0.082443765 -0.000000000 -0.000000000
     0.000000000 12.376050000  0.000000000     0.000000000  0.080801225 -0.000000000
     0.000000000  0.000000000 13.515070000    -0.000000000 -0.000000000  0.073991478
  length of vectors
    12.129480000 12.376050000 13.515070000     0.082443765  0.080801225  0.073991478

VASP's OUTCAR for SO2 gas, relaxed in r2SCAN+D4
  FREE ENERGIE OF THE ION-ELECTRON SYSTEM (eV)
  ---------------------------------------------------
  free  energy   TOTEN  =       -22.90710620 eV
  energy  without entropy=      -22.90710620  energy(sigma->0) =      -22.90710620
  Edisp (eV):   -0.00970
  in kB      -0.04306    -0.03717    -0.02083     0.00836    -0.01074    -0.00941
  external pressure =       -0.03 kB  Pullay stress =        0.00 kB
 VOLUME and BASIS-vectors are now :
 -----------------------------------------------------------------------------
  energy-cutoff  :      600.00
  volume of cell :     2028.82
      direct lattice vectors                 reciprocal lattice vectors
    12.129480000 -0.000000000  0.000000000     0.082443765 -0.000000000 -0.000000000
     0.000000000 12.376050000  0.000000000     0.000000000  0.080801225 -0.000000000
     0.000000000  0.000000000 13.515070000    -0.000000000 -0.000000000  0.073991478
  length of vectors
    12.129480000 12.376050000 13.515070000     0.082443765  0.080801225  0.073991478

VASP's OUTCAR for SO2 gas, relaxed in r2SCAN+rVV10
  FREE ENERGIE OF THE ION-ELECTRON SYSTEM (eV)
  ---------------------------------------------------
  free  energy   TOTEN  =       -22.10525881 eV
  energy  without entropy=      -22.10525881  energy(sigma->0) =      -22.10525881
  in kB      -0.04113    -0.03793    -0.02251     0.00763    -0.00882    -0.00579
  external pressure =       -0.03 kB  Pullay stress =        0.00 kB
 VOLUME and BASIS-vectors are now :
 -----------------------------------------------------------------------------
  energy-cutoff  :      600.00
  volume of cell :     2028.82
      direct lattice vectors                 reciprocal lattice vectors
    12.129480000 -0.000000000 -0.000000000     0.082443765 -0.000000000 -0.000000000
     0.000000000 12.376050000  0.000000000     0.000000000  0.080801225 -0.000000000
     0.000000000  0.000000000 13.515070000     0.000000000 -0.000000000  0.073991478
  length of vectors
    12.129480000 12.376050000 13.515070000     0.082443765  0.080801225  0.073991478
